# A search for the whole electrode reaction for F1-1: Ca3Cr2Ga2O3F18

Its self-consistent runs, the preliminary ones and those for corrections included. Energies and band edges depend on the program, functional, cutoff and k-points. VASP's pressures are less well converged than its energies
| Program | Functional | Cutoff (eV) | Cell | Å³/atom | k-points | Energy (eV) | Pressure (GPa) | Largest force (eV/Å) |
| --- | --- | --- | --- | --- | --- | --- | --- | --- |
| VASP | r2scan+rvv10 (spin) | 500 | O8 | 12.975 | 12 | −45.84282 |  | 0.6843 |
| VASP | r2scan+rvv10 (spin) | 600 | O8 | 16.454 | 12 | −46.56325 | 0.070 | 0.0352 |
| VASP | r2scan+rvv10 (spin) | 600 | O8 | 16.393 | 9 | −46.56359 | 0.007 | 0.0042 |
| VASP | r2scan+rvv10 | 500 | O8 | 16.393 | 9 | −40.87265 |  | 0.2181 |
| VASP | r2scan+rvv10 (spin) | 500 | O8 | 16.393 | 9 | −46.54343 |  | 0.1065 |
| VASP | r2scan+rvv10 (spin) | 500 | O8 | 16.393 | 9 | −46.54144 |  | 0.0978 |
| VASP | r2scan+rvv10 (spin) | 500 | O16 | 16.393 | 9 | −93.06972 |  | 0.0945 |
| VASP | r2scan+rvv10 (spin) | 500 | O16 | 16.393 | 10 | −93.08538 |  | 0.0902 |
| VASP | r2scan+rvv10 (spin) | 600 | O8 | 16.393 | 26 | −46.56325 | −0.108 | 0.0045 |
| VASP | r2scan+rvv10 (spin) | 500 | O8 | 12.975 | 24 | −45.84319 |  | 0.6848 |
| VASP | r2scan+rvv10 (spin) | 500 | O8 | 12.975 | 24 | −46.15198 |  | 0.6853 |
| VASP | r2scan+rvv10 (spin) | 500 | O16 | 12.975 | 22 | −92.15458 |  | 0.7489 |
| VASP | r2scan+rvv10 (spin) | 500 | Ca1F2 | 13.533 | 10 | −30.16720 |  | 0.0000 |
| VASP | r2scan+rvv10 | 600 | Ca1F2 | 13.219 | 8 | −30.17696 | 0.033 | 0.0000 |
| VASP | r2scan+rvv10 | 600 | Ca1F2 | 13.219 | 29 | −30.17706 | 0.017 | 0.0000 |
| VASP | r2scan+rvv10 (spin) | 500 | Cr2F6 | 11.575 | 13 | −74.85068 |  | 0.0177 |
| VASP | r2scan+rvv10 (spin) | 600 | Cr2F6 | 11.191 | 10 | −74.88554 | 0.050 | 0.0009 |
| VASP | r2scan+rvv10 | 500 | Cr2F6 | 11.191 | 13 | −69.35728 |  | 0.3524 |
| VASP | r2scan+rvv10 (spin) | 500 | Cr2F6 | 11.191 | 13 | −74.86256 |  | 0.0130 |
| VASP | r2scan+rvv10 (spin) | 500 | Cr2F6 | 11.191 | 13 | −74.87899 |  | 0.0299 |
| VASP | r2scan+rvv10 (spin) | 500 | Cr4F12 | 11.191 | 16 | −149.72377 |  | 0.0511 |
| VASP | r2scan+rvv10 (spin) | 500 | Cr4F12 | 11.191 | 8 | −149.74212 |  | 0.0529 |
| VASP | r2scan+rvv10 (spin) | 600 | Cr2F6 | 11.191 | 32 | −74.90260 | −0.346 | 0.0463 |
| VASP | r2scan+rvv10 (spin) | 500 | Ga2F6 | 11.514 | 13 | −62.15331 |  | 0.0477 |
| VASP | r2scan+rvv10 | 600 | Ga2F6 | 11.168 | 10 | −62.16987 | −0.005 | 0.0019 |
| VASP | r2scan+rvv10 | 600 | Ga2F6 | 11.168 | 32 | −62.17049 | −0.066 | 0.0021 |
| VASP | r2scan+rvv10 (spin) | 500 | Cr1Ga1F6 | 11.720 | 14 | −68.48289 |  | 0.0373 |
| VASP | r2scan+rvv10 (spin) | 600 | Cr1Ga1F6 | 11.231 | 10 | −68.51746 | 0.033 | 0.0044 |
| VASP | r2scan+rvv10 | 500 | Cr1Ga1F6 | 11.231 | 14 | −65.20438 |  | 0.1986 |
| VASP | r2scan+rvv10 (spin) | 500 | Cr1Ga1F6 | 11.231 | 14 | −68.50697 |  | 0.0247 |
| VASP | r2scan+rvv10 (spin) | 500 | Cr2Ga2F12 | 11.231 | 20 | −137.00609 |  | 0.0260 |
| VASP | r2scan+rvv10 (spin) | 500 | Cr2Ga2F12 | 11.231 | 8 | −137.01563 |  | 0.0241 |
| VASP | r2scan+rvv10 (spin) | 600 | Cr1Ga1F6 | 11.231 | 40 | −68.51785 | 0.008 | 0.0042 |
| VASP | r2scan+rvv10 (spin) | 500 | Ca8Ga4F28 | 13.322 | 6 | −365.58950 |  | 0.0827 |
| VASP | r2scan+rvv10 | 600 | Ca8Ga4F28 | 13.079 | 5 | −365.60674 | 0.004 | 0.0111 |
| VASP | r2scan+rvv10 | 600 | Ca8Ga4F28 | 13.079 | 16 | −365.60747 | 0.286 | 0.0108 |
| VASP | r2scan+rvv10 (spin) | 500 | F10Ga2Ca2 | 13.972 | 12 | −122.42383 |  | 0.0773 |
| VASP | r2scan+rvv10 | 600 | F10Ga2Ca2 | 13.834 | 8 | −122.39071 | −0.039 | 0.0058 |
| VASP | r2scan+rvv10 | 600 | F10Ga2Ca2 | 13.834 | 33 | −122.39083 | −0.039 | 0.0057 |
| VASP | r2scan+rvv10 (spin) | 500 | Cr1Ga4 | 17.555 | 8 | −60.92436 |  | 0.0000 |
| VASP | r2scan+rvv10 | 600 | Cr1Ga4 | 17.387 | 10 | −60.92538 | 0.082 | 0.0000 |
| VASP | r2scan+rvv10 (spin) | 500 | Cr1Ga4 | 17.387 | 20 | −60.88749 |  | 0.0000 |
| VASP | r2scan+rvv10 | 500 | Cr1Ga4 | 17.387 | 20 | −60.88747 |  | 0.0000 |
| VASP | r2scan+rvv10 (spin) | 500 | Cr1Ga4 | 19.842 | 20 | −60.45796 |  | 0.0000 |
| VASP | r2scan+rvv10 (spin) | 500 | Cr2Ga8 | 19.842 | 14 | −120.88062 |  | 0.0000 |
| VASP | r2scan+rvv10 (spin) | 500 | Cr1Ga4 | 19.842 | 22 | −60.45320 |  | 0.0000 |
| VASP | r2scan+rvv10 (spin) | 600 | Cr2Ga8 | 17.431 | 8 | −121.77765 | −0.103 | 0.0000 |
| VASP | r2scan+rvv10 (spin) | 600 | Cr2Ga8 | 17.449 | 8 | −121.77909 | −0.054 | 0.0000 |
| VASP | r2scan+rvv10 | 600 | Cr1Ga4 | 17.387 | 29 | −60.90502 | 0.130 | 0.0000 |
| VASP | r2scan+rvv10 (spin) | 500 | Li1F1 | 8.176 | 20 | −13.27824 |  | 0.0000 |
| VASP | r2scan+rvv10 | 600 | Li1F1 | 7.865 | 16 | −13.28396 | 0.098 | 0.0000 |
| VASP | r2scan+rvv10 | 600 | Li1F1 | 7.865 | 56 | −13.28395 | −0.220 | 0.0000 |
| VASP | r2scan+rvv10 (spin) | 500 | Li1Cr1O2 | 8.765 | 28 | −41.91269 |  | 0.0961 |
| VASP | r2scan+rvv10 (spin) | 600 | Li1Cr1O2 | 8.690 | 16 | −41.92983 | −0.056 | 0.0001 |
| VASP | r2scan+rvv10 | 500 | Li1Cr1O2 | 8.690 | 16 | −39.85148 |  | 0.3866 |
| VASP | r2scan+rvv10 (spin) | 500 | Li1Cr1O2 | 8.690 | 16 | −41.91296 |  | 0.0290 |
| VASP | r2scan+rvv10 (spin) | 500 | Li2Cr2O4 | 8.690 | 31 | −83.92947 |  | 0.2099 |
| VASP | r2scan+rvv10 (spin) | 500 | Li1Cr1O2 | 8.690 | 28 | −41.91355 |  | 0.0294 |
| VASP | r2scan+rvv10 (spin) | 500 | Li2Cr2O4 | 8.690 | 14 | −83.83060 |  | 0.0200 |
| VASP | r2scan+rvv10 (spin) | 500 | Li2Cr2O4 | 8.690 | 20 | −83.92643 |  | 0.2106 |
| VASP | r2scan+rvv10 (spin) | 500 | Li4Cr4O8 | 8.690 | 21 | −167.86086 |  | 0.2120 |
| VASP | r2scan+rvv10 (spin) | 500 | Li1Cr1O2 | 8.690 | 35 | −41.91367 |  | 0.0279 |
| VASP | r2scan+rvv10 (spin) | 600 | Li4Cr4O8 | 8.585 | 13 | −167.98505 | −0.002 | 0.0019 |
